# Carrier masses: Si3SnHgSe9, polymorph F2

The nominal charges in Si3SnHgSe9 are Si +4, Sn +4, Hg +2 and Se -2.

Band edges (VASP, r²SCAN without spin–orbit coupling; interpolated by BoltzTraP2)
| State | Share that it stands for at 300 K | k-points | Valence top (eV) | Conduction bottom (eV) | Gap (eV) | Fit's miss at held-out points (meV) |
| --- | --- | --- | --- | --- | --- | --- |
| F2-1 | 0.92 | 329 | 2.278 | 3.786 | 1.508 | 1.5 |

Effective masses at 300 K and a net doping of 10¹⁷ per cm³, in mₑ (BoltzTraP2; the conductivity mass is the harmonic mean of three perpendicular axes; k and [u v w], a lattice direction within 8°, refer to the cell that was run, which may be oblique and unlike the conventional one, and directions in round brackets are Cartesian in its frame; ± is the largest change with a tenth of the k-points left out)
| State | Carriers | Edge's character in the run that relaxed the cell | Edge at k | Valleys there, with spin | Band's width (eV) | Conductivity mass | Lightest | Heaviest | Density-of-states mass |
| --- | --- | --- | --- | --- | --- | --- | --- | --- | --- |
| F2-1 | holes | Se p 89% | (−0.014, −0.05, 0.125) | 4 | 0.28 | 1.50 ± 0.03 | 0.67 along (0.62, 0.79, 0.01) | 11 along [−1 0 2] | 2.1 |
| F2-1 | electrons | Se p 53%, Sn s 19%, Se s 16% | (0, 0, 0) | 2 | 0.52 | 0.650 ± 0.001 | 0.45 along (0.30, 0.95, 0.00) | 3.0 along [−1 0 2] | 0.90 |

The undoped crystal, with the gap for atoms at rest widened by 0.81 eV, as the dielectric-dependent hybrid of r²SCAN widens it
| State | T (K) | Gap (eV) | N_c (per cm³) | N_v (per cm³) | Carriers of each kind (per cm³) |
| --- | --- | --- | --- | --- | --- |
| F2-1 | 300 | 2.32 | 2.1×10¹⁹ | 7.6×10¹⁹ | 1.3 |
| F2-1 | 600 | 2.32 | 8.9×10¹⁹ | 2.6×10²⁰ | 2.8×10¹⁰ |
| F2-1 | 900 | 2.32 | 1.9×10²⁰ | 5.5×10²⁰ | 1.0×10¹⁴ |

The doped crystal at 300 K with one time between collisions (none for a conductivity mass over 3, and no Hall factor across an axis with such a mass)
| State | Carriers | Hall factor at 10¹⁷, for a field along the lightest, middle and heaviest axes |
| --- | --- | --- |
| F2-1 | holes | none, none, 0.97 |
| F2-1 | electrons | 1.24, 1.20, 1.13 |

No mobility from the Boltzmann equation
For holes and electrons: It would need the static permittivity and the elastic constants of this cell from DFT.

Wall time and hardware
VASP, r²SCAN, the density and the bands at 329 k-points, with their fit; 28 atoms; 7266 s on 16 CPUs (AMD EPYC)
BoltzTraP2, four fits of the bands with their transport sums; 28 atoms; 27 s on 4 CPUs (AMD EPYC)
BoltzTraP2, one fit with the sums for the Hall factor; 28 atoms; 25 s on 16 CPUs (Intel Xeon @ 2.80GHz)
